# A comparison of methods: Ca2Sn5I2O6

The nominal charges in Ca2Sn5I2O6 are Ca +2, Sn +2, I -1 and O -2.

VASP's OUTCAR for polymorph S1, relaxed in r2SCAN+D3(BJ)
  FREE ENERGIE OF THE ION-ELECTRON SYSTEM (eV)
  ---------------------------------------------------
  free  energy   TOTEN  =      -520.88877582 eV
  energy  without entropy=     -520.88877582  energy(sigma->0) =     -520.88877582
 Edisp (eV)   -3.14901
  in kB      -1.29575    -1.66008    -1.45531     0.02412    -0.02711     0.00021
  external pressure =       -1.47 kB  Pullay stress =        0.00 kB
 VOLUME and BASIS-vectors are now :
 -----------------------------------------------------------------------------
  energy-cutoff  :      600.00
  volume of cell :      710.81
      direct lattice vectors                 reciprocal lattice vectors
     8.305410234 -0.013289535  0.005674890     0.120313993 -0.054422810  0.003467071
     3.962295564  8.759575073  0.000314007     0.000207508  0.114068236 -0.036569185
     1.133542711  3.127931286  9.763215090    -0.000069939  0.000027965  0.102424437
  length of vectors
     8.305422806  9.614049183 10.314516087     0.132095874  0.119786939  0.102424465

VASP's OUTCAR for polymorph S1, relaxed in r2SCAN+D4
  FREE ENERGIE OF THE ION-ELECTRON SYSTEM (eV)
  ---------------------------------------------------
  free  energy   TOTEN  =      -520.19185955 eV
  energy  without entropy=     -520.19185955  energy(sigma->0) =     -520.19185955
  Edisp (eV):   -2.40926
  in kB      -2.11625    -2.28790    -2.51465     0.06880    -0.08780     0.10563
  external pressure =       -2.31 kB  Pullay stress =        0.00 kB
 VOLUME and BASIS-vectors are now :
 -----------------------------------------------------------------------------
  energy-cutoff  :      600.00
  volume of cell :      724.17
      direct lattice vectors                 reciprocal lattice vectors
     8.320499722 -0.021245514  0.008645942     0.120044723 -0.053666896  0.003207425
     3.961149863  8.858642430 -0.030957933     0.000324916  0.112613149 -0.035963130
     1.136096700  3.127119149  9.802369037    -0.000104856  0.000402991  0.101899747
  length of vectors
     8.320531338  9.703979201 10.351619613     0.131533870  0.118216638  0.101900598

VASP's OUTCAR for polymorph S1, relaxed in r2SCAN+rVV10
  FREE ENERGIE OF THE ION-ELECTRON SYSTEM (eV)
  ---------------------------------------------------
  free  energy   TOTEN  =      -509.09565144 eV
  energy  without entropy=     -509.09565144  energy(sigma->0) =     -509.09565144
  in kB      -1.02190    -1.52897    -1.28545     0.00787    -0.04736    -0.01502
  external pressure =       -1.28 kB  Pullay stress =        0.00 kB
 VOLUME and BASIS-vectors are now :
 -----------------------------------------------------------------------------
  energy-cutoff  :      600.00
  volume of cell :      706.68
      direct lattice vectors                 reciprocal lattice vectors
     8.301500685  0.004083457 -0.001212008     0.120487630 -0.054743791  0.003791127
     3.970104495  8.735275306 -0.038615358    -0.000061669  0.114342123 -0.037158982
     1.131207619  3.163775504  9.733394936     0.000014759  0.000446813  0.102592127
  length of vectors
     8.301501777  9.595220452 10.296993887     0.132395333  0.120228594  0.102593101

VASP's OUTCAR for polymorph S2, relaxed in r2SCAN+D3(BJ)
  FREE ENERGIE OF THE ION-ELECTRON SYSTEM (eV)
  ---------------------------------------------------
  free  energy   TOTEN  =      -520.80279520 eV
  energy  without entropy=     -520.80279520  energy(sigma->0) =     -520.80279520
 Edisp (eV)   -3.08548
  in kB      -0.65297    -1.10548    -0.96506     0.08595     0.00556     0.00051
  external pressure =       -0.91 kB  Pullay stress =        0.00 kB
 VOLUME and BASIS-vectors are now :
 -----------------------------------------------------------------------------
  energy-cutoff  :      600.00
  volume of cell :      725.01
      direct lattice vectors                 reciprocal lattice vectors
     8.337119390 -0.001556050 -0.001721692     0.119959903  0.055227009  0.019805095
    -3.933879007  8.548817982 -0.011002570     0.000024590  0.117003703  0.013326430
    -1.146446605 -1.158669970 10.175033383     0.000020325  0.000135864  0.098297537
  length of vectors
     8.337119713  9.410516139 10.304763960     0.133538918  0.117760183  0.098297633

VASP's OUTCAR for polymorph S2, relaxed in r2SCAN+D4
  FREE ENERGIE OF THE ION-ELECTRON SYSTEM (eV)
  ---------------------------------------------------
  free  energy   TOTEN  =      -520.13002665 eV
  energy  without entropy=     -520.13002665  energy(sigma->0) =     -520.13002665
  Edisp (eV):   -2.37381
  in kB      -0.62756    -1.16989    -0.83197     0.17164     0.17340     0.09108
  external pressure =       -0.88 kB  Pullay stress =        0.00 kB
 VOLUME and BASIS-vectors are now :
 -----------------------------------------------------------------------------
  energy-cutoff  :      600.00
  volume of cell :      735.93
      direct lattice vectors                 reciprocal lattice vectors
     8.347762953 -0.008371146 -0.000632153     0.119848940  0.054730938  0.019583137
    -3.945882864  8.637372627  0.009108383     0.000117124  0.115815749  0.012996604
    -1.145644163 -1.144625823 10.210349998     0.000007316 -0.000099928  0.097929454
  length of vectors
     8.347767175  9.496013924 10.337984132     0.133201889  0.116542753  0.097929505

VASP's OUTCAR for polymorph S2, relaxed in r2SCAN+rVV10
  FREE ENERGIE OF THE ION-ELECTRON SYSTEM (eV)
  ---------------------------------------------------
  free  energy   TOTEN  =      -508.99815287 eV
  energy  without entropy=     -508.99815287  energy(sigma->0) =     -508.99815287
  in kB      -0.88228    -1.40945    -1.40387     0.00531    -0.11933    -0.00305
  external pressure =       -1.23 kB  Pullay stress =        0.00 kB
 VOLUME and BASIS-vectors are now :
 -----------------------------------------------------------------------------
  energy-cutoff  :      600.00
  volume of cell :      723.60
      direct lattice vectors                 reciprocal lattice vectors
     8.335656947 -0.001768946 -0.002959454     0.119985204  0.055250409  0.019517170
    -3.929791373  8.542694706 -0.024109995     0.000029407  0.117108817  0.012828956
    -1.140987992 -1.113406893 10.166323323     0.000034998  0.000293814  0.098400084
  length of vectors
     8.335657660  9.403269344 10.290561618     0.133528936  0.117809414  0.098400529

VASP's OUTCAR for polymorph S3, relaxed in r2SCAN+D3(BJ)
  FREE ENERGIE OF THE ION-ELECTRON SYSTEM (eV)
  ---------------------------------------------------
  free  energy   TOTEN  =      -520.74963328 eV
  energy  without entropy=     -520.74963328  energy(sigma->0) =     -520.74963328
 Edisp (eV)   -3.13479
  in kB      -1.52734    -1.64835    -1.47664    -0.08497    -0.12233    -0.10262
  external pressure =       -1.55 kB  Pullay stress =        0.00 kB
 VOLUME and BASIS-vectors are now :
 -----------------------------------------------------------------------------
  energy-cutoff  :      600.00
  volume of cell :      713.43
      direct lattice vectors                 reciprocal lattice vectors
     8.347467248  0.005978921  0.004729247     0.119811402 -0.011975129 -0.010604630
     0.888108280  8.899019380 -0.015220232    -0.000058358  0.112311084 -0.038982104
     1.182749090  3.332519955  9.599530667    -0.000059118  0.000183971  0.104115177
  length of vectors
     8.347470729  8.943238445 10.230130678     0.120874455  0.118883924  0.104115356

VASP's OUTCAR for polymorph S3, relaxed in r2SCAN+D4
  FREE ENERGIE OF THE ION-ELECTRON SYSTEM (eV)
  ---------------------------------------------------
  free  energy   TOTEN  =      -520.05714423 eV
  energy  without entropy=     -520.05714423  energy(sigma->0) =     -520.05714423
  Edisp (eV):   -2.41072
  in kB      -2.03669    -1.48963    -1.88558    -0.11653    -0.37495    -0.31488
  external pressure =       -1.80 kB  Pullay stress =        0.00 kB
 VOLUME and BASIS-vectors are now :
 -----------------------------------------------------------------------------
  energy-cutoff  :      600.00
  volume of cell :      723.34
      direct lattice vectors                 reciprocal lattice vectors
     8.366345989  0.017873597  0.003951568     0.119557249 -0.012062061 -0.010556887
     0.902761597  8.966168279 -0.020723945    -0.000219822  0.111462921 -0.038754195
     1.189277335  3.353142092  9.637397539    -0.000049494  0.000244632  0.103683445
  length of vectors
     8.366366015  9.011524932 10.273138459     0.120627016  0.118008130  0.103683745

VASP's OUTCAR for polymorph S3, relaxed in r2SCAN+rVV10
  FREE ENERGIE OF THE ION-ELECTRON SYSTEM (eV)
  ---------------------------------------------------
  free  energy   TOTEN  =      -508.95900797 eV
  energy  without entropy=     -508.95900797  energy(sigma->0) =     -508.95900797
  in kB      -1.51841    -1.96205    -1.64912    -0.13502     0.06381    -0.00257
  external pressure =       -1.71 kB  Pullay stress =        0.00 kB
 VOLUME and BASIS-vectors are now :
 -----------------------------------------------------------------------------
  energy-cutoff  :      600.00
  volume of cell :      708.92
      direct lattice vectors                 reciprocal lattice vectors
     8.340388306 -0.000104061  0.001513328     0.119900243 -0.011960411 -0.010459167
     0.881117346  8.876278189 -0.049502097     0.000008648  0.112436292 -0.039929013
     1.172236698  3.393879944  9.557096146    -0.000018941  0.000584271  0.104429132
  length of vectors
     8.340388444  8.920041071 10.209341149     0.120948393  0.119315741  0.104430769

VASP's OUTCAR for polymorph F1, relaxed in r2SCAN+D3(BJ)
  FREE ENERGIE OF THE ION-ELECTRON SYSTEM (eV)
  ---------------------------------------------------
  free  energy   TOTEN  =     -1041.09151292 eV
  energy  without entropy=    -1041.09151292  energy(sigma->0) =    -1041.09151292
 Edisp (eV)   -7.00680
  in kB      -1.63331    -1.67123    -2.76545     0.00000     0.00000     0.00000
  external pressure =       -2.02 kB  Pullay stress =        0.00 kB
 VOLUME and BASIS-vectors are now :
 -----------------------------------------------------------------------------
  energy-cutoff  :      600.00
  volume of cell :     1273.34
      direct lattice vectors                 reciprocal lattice vectors
     9.600233549  0.000000000  0.000000000     0.104164133  0.000000000  0.000000000
     0.000000000 10.696142501  0.000000000     0.000000000  0.093491649  0.000000000
     0.000000000  0.000000000 12.400424669     0.000000000  0.000000000  0.080642399
  length of vectors
     9.600233549 10.696142501 12.400424669     0.104164133  0.093491649  0.080642399

VASP's OUTCAR for polymorph F1, relaxed in r2SCAN+D4
  FREE ENERGIE OF THE ION-ELECTRON SYSTEM (eV)
  ---------------------------------------------------
  free  energy   TOTEN  =     -1039.84931537 eV
  energy  without entropy=    -1039.84931537  energy(sigma->0) =    -1039.84931537
  Edisp (eV):   -5.72407
  in kB      -1.16344    -1.08441    -2.02669     0.00000     0.00000     0.00000
  external pressure =       -1.42 kB  Pullay stress =        0.00 kB
 VOLUME and BASIS-vectors are now :
 -----------------------------------------------------------------------------
  energy-cutoff  :      600.00
  volume of cell :     1280.65
      direct lattice vectors                 reciprocal lattice vectors
     9.625648186  0.000000000  0.000000000     0.103889108  0.000000000  0.000000000
     0.000000000 10.712575508  0.000000000     0.000000000  0.093348234  0.000000000
     0.000000000  0.000000000 12.419537348     0.000000000  0.000000000  0.080518297
  length of vectors
     9.625648186 10.712575508 12.419537348     0.103889108  0.093348234  0.080518297

VASP's OUTCAR for polymorph F1, relaxed in r2SCAN+rVV10
  FREE ENERGIE OF THE ION-ELECTRON SYSTEM (eV)
  ---------------------------------------------------
  free  energy   TOTEN  =     -1017.64189006 eV
  energy  without entropy=    -1017.64189006  energy(sigma->0) =    -1017.64189006
  in kB      -1.13123    -1.09607    -2.05242     0.00000     0.00000     0.00000
  external pressure =       -1.43 kB  Pullay stress =        0.00 kB
 VOLUME and BASIS-vectors are now :
 -----------------------------------------------------------------------------
  energy-cutoff  :      600.00
  volume of cell :     1272.04
      direct lattice vectors                 reciprocal lattice vectors
     9.606005112  0.000000000  0.000000000     0.104101548  0.000000000  0.000000000
     0.000000000 10.694909302  0.000000000     0.000000000  0.093502429  0.000000000
     0.000000000  0.000000000 12.381710166     0.000000000  0.000000000  0.080764288
  length of vectors
     9.606005112 10.694909302 12.381710166     0.104101548  0.093502429  0.080764288

VASP's OUTCAR for polymorph F2, relaxed in r2SCAN+D3(BJ)
  FREE ENERGIE OF THE ION-ELECTRON SYSTEM (eV)
  ---------------------------------------------------
  free  energy   TOTEN  =      -520.51133524 eV
  energy  without entropy=     -520.51133524  energy(sigma->0) =     -520.51133524
 Edisp (eV)   -3.32163
  in kB      -0.24502    -0.02591    -0.16911    -0.02545    -0.00603     0.03752
  external pressure =       -0.15 kB  Pullay stress =        0.00 kB
 VOLUME and BASIS-vectors are now :
 -----------------------------------------------------------------------------
  energy-cutoff  :      600.00
  volume of cell :      671.83
      direct lattice vectors                 reciprocal lattice vectors
     8.768856025 -0.020612133 -0.003903788     0.113924332 -0.050832087  0.008664654
     3.753469490  8.407154215 -0.029811579     0.000259220  0.118673395 -0.044328061
     0.823006011  3.394272935  9.091830789     0.000049766  0.000367297  0.109847220
  length of vectors
     8.768881120  9.207044256  9.739600338     0.125050913  0.126682355  0.109847845

VASP's OUTCAR for polymorph F2, relaxed in r2SCAN+D4
  FREE ENERGIE OF THE ION-ELECTRON SYSTEM (eV)
  ---------------------------------------------------
  free  energy   TOTEN  =      -519.81472378 eV
  energy  without entropy=     -519.81472378  energy(sigma->0) =     -519.81472378
  Edisp (eV):   -2.58924
  in kB      -0.41407    -0.26981    -0.54179    -0.01773     0.08849    -0.09247
  external pressure =       -0.41 kB  Pullay stress =        0.00 kB
 VOLUME and BASIS-vectors are now :
 -----------------------------------------------------------------------------
  energy-cutoff  :      600.00
  volume of cell :      679.17
      direct lattice vectors                 reciprocal lattice vectors
     8.766150138 -0.030211230  0.005572715     0.113896493 -0.050297659  0.008378146
     3.743089453  8.467946020 -0.048566775     0.000433342  0.117649294 -0.043859017
     0.828804722  3.395175503  9.115552193    -0.000067321  0.000657573  0.109463826
  length of vectors
     8.766203968  9.258465704  9.762552215     0.124789659  0.125559378  0.109465822

VASP's OUTCAR for polymorph F2, relaxed in r2SCAN+rVV10
  FREE ENERGIE OF THE ION-ELECTRON SYSTEM (eV)
  ---------------------------------------------------
  free  energy   TOTEN  =      -508.76549172 eV
  energy  without entropy=     -508.76549172  energy(sigma->0) =     -508.76549172
  in kB      -1.78997    -1.47779    -1.27825    -0.09855    -0.16808    -0.32034
  external pressure =       -1.52 kB  Pullay stress =        0.00 kB
 VOLUME and BASIS-vectors are now :
 -----------------------------------------------------------------------------
  energy-cutoff  :      600.00
  volume of cell :      671.67
      direct lattice vectors                 reciprocal lattice vectors
     8.775952454 -0.045178359 -0.005596946     0.113687789 -0.051611130  0.008993015
     3.819656599  8.405871331 -0.045789962     0.000580818  0.118453051 -0.045432889
     0.859461109  3.472782635  9.065258639     0.000073125  0.000566459  0.110087313
  length of vectors
     8.776070526  9.233122228  9.745655792     0.125177859  0.126868475  0.110088794

VASP's OUTCAR for polymorph S5, relaxed in r2SCAN+D3(BJ)
  FREE ENERGIE OF THE ION-ELECTRON SYSTEM (eV)
  ---------------------------------------------------
  free  energy   TOTEN  =      -260.33218921 eV
  energy  without entropy=     -260.33218921  energy(sigma->0) =     -260.33218921
 Edisp (eV)   -1.73184
  in kB      -1.82528    -1.41827    -1.39151     0.05654    -0.06230    -0.05303
  external pressure =       -1.55 kB  Pullay stress =        0.00 kB
 VOLUME and BASIS-vectors are now :
 -----------------------------------------------------------------------------
  energy-cutoff  :      600.00
  volume of cell :      322.32
      direct lattice vectors                 reciprocal lattice vectors
     5.790720442 -0.000153591  0.000649012     0.172696671 -0.011291841 -0.061444004
     0.501773761  7.678083199 -0.000732960     0.000008237  0.130236227 -0.042673677
     2.734600216  2.375211462  7.249459857    -0.000015460  0.000014179  0.137942498
  length of vectors
     5.790720481  7.694461583  8.103970388     0.183649153  0.137049326  0.137942499

VASP's OUTCAR for polymorph S5, relaxed in r2SCAN+D4
  FREE ENERGIE OF THE ION-ELECTRON SYSTEM (eV)
  ---------------------------------------------------
  free  energy   TOTEN  =      -259.93540126 eV
  energy  without entropy=     -259.93540126  energy(sigma->0) =     -259.93540126
  Edisp (eV):   -1.32373
  in kB      -1.51467    -1.24613    -1.20030     0.02442    -0.02630    -0.05434
  external pressure =       -1.32 kB  Pullay stress =        0.00 kB
 VOLUME and BASIS-vectors are now :
 -----------------------------------------------------------------------------
  energy-cutoff  :      600.00
  volume of cell :      324.77
      direct lattice vectors                 reciprocal lattice vectors
     5.796516633  0.000274344  0.002685974     0.172546374 -0.011335661 -0.061361952
     0.502843561  7.709140620 -0.010175196     0.000013512  0.129659296 -0.042402935
     2.740061186  2.375934047  7.265982014    -0.000063765  0.000185764  0.137590949
  length of vectors
     5.796517262  7.725529385  8.120806150     0.183483071  0.136416796  0.137591089

VASP's OUTCAR for polymorph S5, relaxed in r2SCAN+rVV10
  FREE ENERGIE OF THE ION-ELECTRON SYSTEM (eV)
  ---------------------------------------------------
  free  energy   TOTEN  =      -254.46094355 eV
  energy  without entropy=     -254.46094355  energy(sigma->0) =     -254.46094355
  in kB      -1.57320    -1.30846    -1.23026     0.07194    -0.05898    -0.06654
  external pressure =       -1.37 kB  Pullay stress =        0.00 kB
 VOLUME and BASIS-vectors are now :
 -----------------------------------------------------------------------------
  energy-cutoff  :      600.00
  volume of cell :      321.63
      direct lattice vectors                 reciprocal lattice vectors
     5.787618179  0.009669121  0.004547758     0.172849579 -0.011227244 -0.061306582
     0.488911244  7.673900819 -0.026891925    -0.000183534  0.130172158 -0.043191545
     2.722691670  2.404781272  7.236042651    -0.000109316  0.000490826  0.138075099
  length of vectors
     5.787628043  7.689506561  8.096686739     0.183743095  0.137150771  0.138076014

VASP's OUTCAR for polymorph S7, relaxed in r2SCAN+D3(BJ)
  FREE ENERGIE OF THE ION-ELECTRON SYSTEM (eV)
  ---------------------------------------------------
  free  energy   TOTEN  =      -520.63786923 eV
  energy  without entropy=     -520.63786923  energy(sigma->0) =     -520.63786923
 Edisp (eV)   -3.46031
  in kB      -1.50960    -1.66363    -1.45369    -0.05797     0.04730    -0.01354
  external pressure =       -1.54 kB  Pullay stress =        0.00 kB
 VOLUME and BASIS-vectors are now :
 -----------------------------------------------------------------------------
  energy-cutoff  :      600.00
  volume of cell :      645.19
      direct lattice vectors                 reciprocal lattice vectors
     7.776766460  0.005000784  0.006713779     0.128634367 -0.036380520 -0.026437855
     2.227288638  7.879264992 -0.005518367    -0.000048654  0.126902414 -0.038166338
     3.060490824  3.168399159 10.530971099    -0.000082033  0.000089692  0.094954860
  length of vectors
     7.776770966  8.188019415 11.415196433     0.136269229  0.132517525  0.094954937

VASP's OUTCAR for polymorph S7, relaxed in r2SCAN+D4
  FREE ENERGIE OF THE ION-ELECTRON SYSTEM (eV)
  ---------------------------------------------------
  free  energy   TOTEN  =      -519.84697948 eV
  energy  without entropy=     -519.84697948  energy(sigma->0) =     -519.84697948
  Edisp (eV):   -2.64307
  in kB      -1.79361    -1.93119    -1.82630     0.07851    -0.05292    -0.06329
  external pressure =       -1.85 kB  Pullay stress =        0.00 kB
 VOLUME and BASIS-vectors are now :
 -----------------------------------------------------------------------------
  energy-cutoff  :      600.00
  volume of cell :      650.97
      direct lattice vectors                 reciprocal lattice vectors
     7.812014832 -0.005925724  0.005253805     0.127998255 -0.036087200 -0.026287489
     2.226287990  7.891232982  0.007169819     0.000121871  0.126723310 -0.038282641
     3.067866286  3.187746988 10.561855774    -0.000063753 -0.000068074  0.094719395
  length of vectors
     7.812018847  8.199266284 11.451040643     0.135561320  0.132379653  0.094719441

VASP's OUTCAR for polymorph S7, relaxed in r2SCAN+rVV10
  FREE ENERGIE OF THE ION-ELECTRON SYSTEM (eV)
  ---------------------------------------------------
  free  energy   TOTEN  =      -508.89164419 eV
  energy  without entropy=     -508.89164419  energy(sigma->0) =     -508.89164419
  in kB      -1.46620    -1.72436    -1.75065     0.02265    -0.13048     0.03022
  external pressure =       -1.65 kB  Pullay stress =        0.00 kB
 VOLUME and BASIS-vectors are now :
 -----------------------------------------------------------------------------
  energy-cutoff  :      600.00
  volume of cell :      644.68
      direct lattice vectors                 reciprocal lattice vectors
     7.768487187 -0.013379518  0.013408141     0.128707244 -0.036520044 -0.026043499
     2.233414957  7.868766875  0.003416306     0.000284796  0.127020491 -0.038257246
     3.033366482  3.169622102 10.546259425    -0.000163726  0.000005284  0.094865853
  length of vectors
     7.768510280  8.179587164 11.422407992     0.136299421  0.132657088  0.094865994

VASP's OUTCAR for polymorph S10, relaxed in r2SCAN+D3(BJ)
  FREE ENERGIE OF THE ION-ELECTRON SYSTEM (eV)
  ---------------------------------------------------
  free  energy   TOTEN  =      -260.28915975 eV
  energy  without entropy=     -260.28915975  energy(sigma->0) =     -260.28915975
 Edisp (eV)   -1.72081
  in kB      -1.80712    -1.42277    -1.28728     0.05136    -0.14067    -0.15110
  external pressure =       -1.51 kB  Pullay stress =        0.00 kB
 VOLUME and BASIS-vectors are now :
 -----------------------------------------------------------------------------
  energy-cutoff  :      600.00
  volume of cell :      324.28
      direct lattice vectors                 reciprocal lattice vectors
     5.785738342  0.001074804 -0.007828600     0.172762318 -0.012809255 -0.058273225
     0.576113003  7.773790343 -0.000786732    -0.000082310  0.128639108 -0.043170019
     2.610179470  2.420073666  7.206419631     0.000187669  0.000000128  0.138697146
  length of vectors
     5.785743738  7.795108922  8.037554187     0.182774901  0.135689637  0.138697273

VASP's OUTCAR for polymorph S10, relaxed in r2SCAN+D4
  FREE ENERGIE OF THE ION-ELECTRON SYSTEM (eV)
  ---------------------------------------------------
  free  energy   TOTEN  =      -259.89810127 eV
  energy  without entropy=     -259.89810127  energy(sigma->0) =     -259.89810127
  Edisp (eV):   -1.31803
  in kB      -0.42060    -0.37314    -0.30322    -0.07937    -0.04135    -0.09275
  external pressure =       -0.37 kB  Pullay stress =        0.00 kB
 VOLUME and BASIS-vectors are now :
 -----------------------------------------------------------------------------
  energy-cutoff  :      600.00
  volume of cell :      326.64
      direct lattice vectors                 reciprocal lattice vectors
     5.784116453  0.005606213 -0.018064639     0.172719383 -0.012990459 -0.057781535
     0.582030151  7.804838201 -0.014892963    -0.000257797  0.128063208 -0.042800596
     2.598614653  2.419520178  7.223768624     0.000431392  0.000231537  0.138199162
  length of vectors
     5.784147379  7.826524148  8.049205497     0.182590917  0.135026452  0.138200029

VASP's OUTCAR for polymorph S10, relaxed in r2SCAN+rVV10
  FREE ENERGIE OF THE ION-ELECTRON SYSTEM (eV)
  ---------------------------------------------------
  free  energy   TOTEN  =      -254.41161609 eV
  energy  without entropy=     -254.41161609  energy(sigma->0) =     -254.41161609
  in kB      -1.28399    -0.98820    -0.85172     0.04605    -0.04320    -0.06357
  external pressure =       -1.04 kB  Pullay stress =        0.00 kB
 VOLUME and BASIS-vectors are now :
 -----------------------------------------------------------------------------
  energy-cutoff  :      600.00
  volume of cell :      322.80
      direct lattice vectors                 reciprocal lattice vectors
     5.785138520  0.006774296  0.025627757     0.173127951 -0.012615139 -0.057894964
     0.565535994  7.760692559  0.000136006     0.000041051  0.128852247 -0.043326883
     2.584508769  2.420604821  7.201221226    -0.000616130  0.000042461  0.139072191
  length of vectors
     5.785199250  7.781271102  8.024749244     0.182987037  0.135941613  0.139073562

VASP's OUTCAR for polymorph S25, relaxed in r2SCAN+D3(BJ)
  FREE ENERGIE OF THE ION-ELECTRON SYSTEM (eV)
  ---------------------------------------------------
  free  energy   TOTEN  =      -520.33368974 eV
  energy  without entropy=     -520.33368974  energy(sigma->0) =     -520.33368974
 Edisp (eV)   -3.19810
  in kB      -2.26822    -2.38364    -2.44018     0.01764     0.06612    -0.03310
  external pressure =       -2.36 kB  Pullay stress =        0.00 kB
 VOLUME and BASIS-vectors are now :
 -----------------------------------------------------------------------------
  energy-cutoff  :      600.00
  volume of cell :      697.88
      direct lattice vectors                 reciprocal lattice vectors
     8.513172994 -0.020182610  0.014309751     0.117315777 -0.047055494  0.022417572
     3.545402879  8.817034017 -0.046472807     0.000364531  0.112966975 -0.057537496
     0.122136666  4.716458450  9.260892515    -0.000179445  0.000639598  0.107657580
  length of vectors
     8.513208945  9.503269446 10.393460822     0.128373512  0.126776314  0.107659630

VASP's OUTCAR for polymorph S25, relaxed in r2SCAN+D4
  FREE ENERGIE OF THE ION-ELECTRON SYSTEM (eV)
  ---------------------------------------------------
  free  energy   TOTEN  =      -519.65801200 eV
  energy  without entropy=     -519.65801200  energy(sigma->0) =     -519.65801200
  Edisp (eV):   -2.48696
  in kB      -2.86122    -3.09581    -2.72770    -0.08468     0.09698    -0.00340
  external pressure =       -2.89 kB  Pullay stress =        0.00 kB
 VOLUME and BASIS-vectors are now :
 -----------------------------------------------------------------------------
  energy-cutoff  :      600.00
  volume of cell :      710.02
      direct lattice vectors                 reciprocal lattice vectors
     8.519101327 -0.030108228  0.025551829     0.117154168 -0.046244795  0.021893780
     3.537731865  8.918310295 -0.092930370     0.000563255  0.111315371 -0.056626695
     0.128922733  4.719080735  9.277935726    -0.000317006  0.001242326  0.107155111
  length of vectors
     8.519192850  9.594813251 10.409920047     0.127839813  0.124892000  0.107162781

VASP's OUTCAR for polymorph S25, relaxed in r2SCAN+rVV10
  FREE ENERGIE OF THE ION-ELECTRON SYSTEM (eV)
  ---------------------------------------------------
  free  energy   TOTEN  =      -508.58625945 eV
  energy  without entropy=     -508.58625945  energy(sigma->0) =     -508.58625945
  in kB      -1.12041    -1.38809    -1.13318    -0.03009    -0.02363     0.00313
  external pressure =       -1.21 kB  Pullay stress =        0.00 kB
 VOLUME and BASIS-vectors are now :
 -----------------------------------------------------------------------------
  energy-cutoff  :      600.00
  volume of cell :      684.61
      direct lattice vectors                 reciprocal lattice vectors
     8.512757076 -0.006045463 -0.019042344     0.117487949 -0.048092335  0.022954535
     3.571984860  8.706320332 -0.041730326    -0.000050602  0.114597040 -0.059002878
     0.141757827  4.744990874  9.215732349     0.000242535  0.000419541  0.108290352
  length of vectors
     8.512780521  9.410676436 10.366520940     0.129008533  0.128894623  0.108291436

VASP's OUTCAR for CaSnO3, relaxed in r2SCAN+D3(BJ)
  FREE ENERGIE OF THE ION-ELECTRON SYSTEM (eV)
  ---------------------------------------------------
  free  energy   TOTEN  =      -271.52238999 eV
  energy  without entropy=     -271.52238999  energy(sigma->0) =     -271.52238999
 Edisp (eV)   -2.36369
  in kB      -2.39950    -2.42559    -2.40086     0.00000     0.00000    -0.00000
  external pressure =       -2.41 kB  Pullay stress =        0.00 kB
 VOLUME and BASIS-vectors are now :
 -----------------------------------------------------------------------------
  energy-cutoff  :      600.00
  volume of cell :      245.05
      direct lattice vectors                 reciprocal lattice vectors
     0.000000000  0.000000000  5.492835392     0.000000000  0.000000000  0.182055337
     5.669429571  0.000000000  0.000000000     0.176384588  0.000000000  0.000000000
     0.000000000  7.868833427  0.000000000     0.000000000  0.127083641  0.000000000
  length of vectors
     5.492835392  5.669429571  7.868833427     0.182055337  0.176384588  0.127083641

VASP's OUTCAR for CaSnO3, relaxed in r2SCAN+D4
  FREE ENERGIE OF THE ION-ELECTRON SYSTEM (eV)
  ---------------------------------------------------
  free  energy   TOTEN  =      -270.89307231 eV
  energy  without entropy=     -270.89307231  energy(sigma->0) =     -270.89307231
  Edisp (eV):   -1.72842
  in kB      -1.78575    -1.82071    -1.79183     0.00000     0.00000     0.00000
  external pressure =       -1.80 kB  Pullay stress =        0.00 kB
 VOLUME and BASIS-vectors are now :
 -----------------------------------------------------------------------------
  energy-cutoff  :      600.00
  volume of cell :      245.72
      direct lattice vectors                 reciprocal lattice vectors
     0.000000000  0.000000000  5.498532111     0.000000000  0.000000000  0.181866720
     5.673227875  0.000000000  0.000000000     0.176266496  0.000000000  0.000000000
     0.000000000  7.876963042  0.000000000     0.000000000  0.126952481  0.000000000
  length of vectors
     5.498532111  5.673227875  7.876963042     0.181866720  0.176266496  0.126952481

VASP's OUTCAR for CaSnO3, relaxed in r2SCAN+rVV10
  FREE ENERGIE OF THE ION-ELECTRON SYSTEM (eV)
  ---------------------------------------------------
  free  energy   TOTEN  =      -264.67733118 eV
  energy  without entropy=     -264.67733118  energy(sigma->0) =     -264.67733118
  in kB      -1.66373    -1.46491    -2.08359     0.00000     0.00000     0.00000
  external pressure =       -1.74 kB  Pullay stress =        0.00 kB
 VOLUME and BASIS-vectors are now :
 -----------------------------------------------------------------------------
  energy-cutoff  :      600.00
  volume of cell :      245.37
      direct lattice vectors                 reciprocal lattice vectors
     0.000000000  0.000000000  5.495876342     0.000000000  0.000000000  0.181954603
     5.672829955  0.000000000  0.000000000     0.176278860  0.000000000  0.000000000
     0.000000000  7.870070151  0.000000000     0.000000000  0.127063670  0.000000000
  length of vectors
     5.495876342  5.672829955  7.870070151     0.181954603  0.176278860  0.127063670

VASP's OUTCAR for SnI2, relaxed in r2SCAN+D3(BJ)
  FREE ENERGIE OF THE ION-ELECTRON SYSTEM (eV)
  ---------------------------------------------------
  free  energy   TOTEN  =      -758.90186972 eV
  energy  without entropy=     -758.90186972  energy(sigma->0) =     -758.90186972
 Edisp (eV)   -4.14854
  in kB       0.57440     0.57440     1.85194     0.00000     0.00000     0.00000
  external pressure =        1.00 kB  Pullay stress =        0.00 kB
 VOLUME and BASIS-vectors are now :
 -----------------------------------------------------------------------------
  energy-cutoff  :      600.00
  volume of cell :     1239.91
      direct lattice vectors                 reciprocal lattice vectors
     4.504881560  0.000000000  0.000000000     0.221981419  0.128161032 -0.000000000
    -2.252440780  3.901341872  0.000000000     0.000000000  0.256322064  0.000000000
     0.000000000  0.000000000 70.549448565     0.000000000 -0.000000000  0.014174455
  length of vectors
     4.504881560  4.504881560 70.549448565     0.256322064  0.256322064  0.014174455

VASP's OUTCAR for SnI2, relaxed in r2SCAN+D4
  FREE ENERGIE OF THE ION-ELECTRON SYSTEM (eV)
  ---------------------------------------------------
  free  energy   TOTEN  =      -758.12382600 eV
  energy  without entropy=     -758.12382600  energy(sigma->0) =     -758.12382600
  Edisp (eV):   -3.33783
  in kB       0.73001     0.73001     1.92198     0.00000     0.00000     0.00000
  external pressure =        1.13 kB  Pullay stress =        0.00 kB
 VOLUME and BASIS-vectors are now :
 -----------------------------------------------------------------------------
  energy-cutoff  :      600.00
  volume of cell :     1251.06
      direct lattice vectors                 reciprocal lattice vectors
     4.512970940  0.000000000  0.000000000     0.221583523  0.127931307 -0.000000000
    -2.256485470  3.908347481  0.000000000     0.000000000  0.255862613  0.000000000
     0.000000000  0.000000000 70.928604995     0.000000000 -0.000000000  0.014098684
  length of vectors
     4.512970940  4.512970940 70.928604995     0.255862613  0.255862613  0.014098684

VASP's OUTCAR for SnI2, relaxed in r2SCAN+rVV10
  FREE ENERGIE OF THE ION-ELECTRON SYSTEM (eV)
  ---------------------------------------------------
  free  energy   TOTEN  =      -745.79739186 eV
  energy  without entropy=     -745.79739186  energy(sigma->0) =     -745.79739186
  in kB      -0.09295    -0.09295    -0.13874    -0.00000     0.00000    -0.00000
  external pressure =       -0.11 kB  Pullay stress =        0.00 kB
 VOLUME and BASIS-vectors are now :
 -----------------------------------------------------------------------------
  energy-cutoff  :      600.00
  volume of cell :     1225.27
      direct lattice vectors                 reciprocal lattice vectors
     4.481146159  0.000000000  0.000000000     0.223157193  0.128839866 -0.000000000
    -2.240573080  3.880786412  0.000000000    -0.000000000  0.257679731  0.000000000
     0.000000000  0.000000000 70.456603174     0.000000000 -0.000000000  0.014193134
  length of vectors
     4.481146159  4.481146159 70.456603174     0.257679731  0.257679731  0.014193134

VASP's OUTCAR for Sn, relaxed in r2SCAN+D3(BJ)
  FREE ENERGIE OF THE ION-ELECTRON SYSTEM (eV)
  ---------------------------------------------------
  free  energy   TOTEN  =       -49.79080750 eV
  energy  without entropy=      -49.79033591  energy(sigma->0) =      -49.79057171
 Edisp (eV)   -0.28552
  in kB      -1.51386    -1.51386    -1.51386    -0.00000     0.00000     0.00000
  external pressure =       -1.51 kB  Pullay stress =        0.00 kB
 VOLUME and BASIS-vectors are now :
 -----------------------------------------------------------------------------
  energy-cutoff  :      600.00
  volume of cell :       70.05
      direct lattice vectors                 reciprocal lattice vectors
    -0.000000000  3.271797569  3.271797569    -0.152821191  0.152821191  0.152821191
     3.271797569 -0.000000000  3.271797569     0.152821191 -0.152821191  0.152821191
     3.271797569  3.271797569 -0.000000000     0.152821191  0.152821191 -0.152821191
  length of vectors
     4.627020495  4.627020495  4.627020495     0.264694067  0.264694067  0.264694067

VASP's OUTCAR for Sn, relaxed in r2SCAN+D4
  FREE ENERGIE OF THE ION-ELECTRON SYSTEM (eV)
  ---------------------------------------------------
  free  energy   TOTEN  =       -49.72613906 eV
  energy  without entropy=      -49.72564752  energy(sigma->0) =      -49.72589329
  Edisp (eV):   -0.22001
  in kB      -1.52189    -1.52189    -1.52189    -0.00000    -0.00000     0.00000
  external pressure =       -1.52 kB  Pullay stress =        0.00 kB
 VOLUME and BASIS-vectors are now :
 -----------------------------------------------------------------------------
  energy-cutoff  :      600.00
  volume of cell :       70.32
      direct lattice vectors                 reciprocal lattice vectors
     0.000000000  3.276032028  3.276032028    -0.152623660  0.152623660  0.152623660
     3.276032028 -0.000000000  3.276032028     0.152623660 -0.152623660  0.152623660
     3.276032028  3.276032028 -0.000000000     0.152623660  0.152623660 -0.152623660
  length of vectors
     4.633008925  4.633008925  4.633008925     0.264351934  0.264351934  0.264351934

VASP's OUTCAR for Sn, relaxed in r2SCAN+rVV10
  FREE ENERGIE OF THE ION-ELECTRON SYSTEM (eV)
  ---------------------------------------------------
  free  energy   TOTEN  =       -48.61024915 eV
  energy  without entropy=      -48.60972918  energy(sigma->0) =      -48.60998917
  in kB      -1.47567    -1.47567    -1.47567    -0.00000     0.00000     0.00000
  external pressure =       -1.48 kB  Pullay stress =        0.00 kB
 VOLUME and BASIS-vectors are now :
 -----------------------------------------------------------------------------
  energy-cutoff  :      600.00
  volume of cell :       69.96
      direct lattice vectors                 reciprocal lattice vectors
    -0.000000000  3.270469378  3.270469378    -0.152883254  0.152883254  0.152883254
     3.270469378 -0.000000000  3.270469378     0.152883254 -0.152883254  0.152883254
     3.270469378  3.270469378 -0.000000000     0.152883254  0.152883254 -0.152883254
  length of vectors
     4.625142149  4.625142149  4.625142149     0.264801563  0.264801563  0.264801563

VASP's OUTCAR for CaSn5I12, relaxed in r2SCAN+D3(BJ)
  FREE ENERGIE OF THE ION-ELECTRON SYSTEM (eV)
  ---------------------------------------------------
  free  energy   TOTEN  =      -446.53643834 eV
  energy  without entropy=     -446.53643834  energy(sigma->0) =     -446.53643834
 Edisp (eV)   -2.47581
  in kB      -0.47231    -0.46589    -0.47841     0.00000     0.00000    -0.00187
  external pressure =       -0.47 kB  Pullay stress =        0.00 kB
 VOLUME and BASIS-vectors are now :
 -----------------------------------------------------------------------------
  energy-cutoff  :      600.00
  volume of cell :      743.03
      direct lattice vectors                 reciprocal lattice vectors
    -7.795338514 -0.000000000 -0.000047687    -0.128281648 -0.074064224 -0.023612255
    -3.897669257  6.750897708 -0.000023844    -0.000000000  0.148128448  0.000000000
     2.598849089  0.000000000-14.119136282     0.000000433 -0.000000000 -0.070825782
  length of vectors
     7.795338514  7.795283542 14.356323552     0.149997431  0.148128448  0.070825782

VASP's OUTCAR for CaSn5I12, relaxed in r2SCAN+D4
  FREE ENERGIE OF THE ION-ELECTRON SYSTEM (eV)
  ---------------------------------------------------
  free  energy   TOTEN  =      -446.04506465 eV
  energy  without entropy=     -446.04506465  energy(sigma->0) =     -446.04506465
  Edisp (eV):   -1.95956
  in kB      -0.45844    -0.45419    -0.43667     0.00000     0.00000    -0.00048
  external pressure =       -0.45 kB  Pullay stress =        0.00 kB
 VOLUME and BASIS-vectors are now :
 -----------------------------------------------------------------------------
  energy-cutoff  :      600.00
  volume of cell :      751.52
      direct lattice vectors                 reciprocal lattice vectors
    -7.815694009 -0.000000000  0.000142937    -0.127948120 -0.073872521 -0.023470225
    -3.907847005  6.768416674  0.000071469    -0.000000000  0.147745041  0.000000000
     2.605980108  0.000000000-14.206521178    -0.000001287 -0.000000000 -0.070390446
  length of vectors
     7.815694010  7.815544286 14.443558298     0.149595194  0.147745041  0.070390446

VASP's OUTCAR for CaSn5I12, relaxed in r2SCAN+rVV10
  FREE ENERGIE OF THE ION-ELECTRON SYSTEM (eV)
  ---------------------------------------------------
  free  energy   TOTEN  =      -438.82002030 eV
  energy  without entropy=     -438.82002030  energy(sigma->0) =     -438.82002030
  in kB      -0.41034    -0.40502    -0.30277     0.00000    -0.00000     0.00667
  external pressure =       -0.37 kB  Pullay stress =        0.00 kB
 VOLUME and BASIS-vectors are now :
 -----------------------------------------------------------------------------
  energy-cutoff  :      600.00
  volume of cell :      737.21
      direct lattice vectors                 reciprocal lattice vectors
     3.889976195 -6.737961956  0.000165469     0.128534482 -0.074206415  0.023712453
     3.889976195  6.737961956  0.000165469     0.128534482  0.074206415  0.023712453
    -2.594401524  0.000000000 14.063077471    -0.000003025 -0.000000000  0.071107633
  length of vectors
     7.780234325  7.780234325 14.300386961     0.150299652  0.150299652  0.071107633

VASP's OUTCAR for Sn2I2O, relaxed in r2SCAN+D3(BJ)
  FREE ENERGIE OF THE ION-ELECTRON SYSTEM (eV)
  ---------------------------------------------------
  free  energy   TOTEN  =      -219.14929331 eV
  energy  without entropy=     -219.14929331  energy(sigma->0) =     -219.14929331
 Edisp (eV)   -1.21366
  in kB      -1.28840    -0.97330    -1.10800     0.08686     0.08470    -0.14593
  external pressure =       -1.12 kB  Pullay stress =        0.00 kB
 VOLUME and BASIS-vectors are now :
 -----------------------------------------------------------------------------
  energy-cutoff  :      600.00
  volume of cell :      325.26
      direct lattice vectors                 reciprocal lattice vectors
     6.533539668 -0.498210304 -0.015846235     0.149896406 -0.039715906 -0.054209228
     1.661363535  6.522846732 -0.184993347     0.011413766  0.150060898 -0.011964479
     2.800465075  0.382086001  7.463761725     0.000601140  0.003635020  0.133569060
  length of vectors
     6.552526627  6.733638008  7.980998273     0.164270892  0.150969188  0.133619866

VASP's OUTCAR for Sn2I2O, relaxed in r2SCAN+D4
  FREE ENERGIE OF THE ION-ELECTRON SYSTEM (eV)
  ---------------------------------------------------
  free  energy   TOTEN  =      -218.91634791 eV
  energy  without entropy=     -218.91634791  energy(sigma->0) =     -218.91634791
  Edisp (eV):   -1.03016
  in kB       5.40756    -2.14191    -1.47532    -0.16576     0.21307     0.03384
  external pressure =        0.60 kB  Pullay stress =        0.00 kB
 VOLUME and BASIS-vectors are now :
 -----------------------------------------------------------------------------
  energy-cutoff  :      600.00
  volume of cell :      322.28
      direct lattice vectors                 reciprocal lattice vectors
     6.464560461  0.432182022  0.071112797     0.157739460 -0.036937822 -0.052767073
     1.611201901  6.612125402  0.187855910    -0.010172720  0.154040239 -0.011408071
     2.755356488  0.752932758  7.709670563    -0.001207093 -0.003412677  0.130471916
  length of vectors
     6.479381165  6.808190930  8.221795260     0.170383403  0.154796717  0.130522122

VASP's OUTCAR for Sn2I2O, relaxed in r2SCAN+rVV10
  FREE ENERGIE OF THE ION-ELECTRON SYSTEM (eV)
  ---------------------------------------------------
  free  energy   TOTEN  =      -214.90467982 eV
  energy  without entropy=     -214.90467982  energy(sigma->0) =     -214.90467982
  in kB      -1.16866    -1.17787    -1.18757     0.02478    -0.06577     0.00936
  external pressure =       -1.18 kB  Pullay stress =        0.00 kB
 VOLUME and BASIS-vectors are now :
 -----------------------------------------------------------------------------
  energy-cutoff  :      600.00
  volume of cell :      321.84
      direct lattice vectors                 reciprocal lattice vectors
     6.523592569 -0.447986244 -0.007173443     0.150536240 -0.039248413 -0.052994548
     1.637570762  6.497378877 -0.160357377     0.010357993  0.151016131 -0.011405992
     2.719792542  0.375943376  7.447410669     0.000368026  0.003213869  0.133978218
  length of vectors
     6.538960402  6.702483477  7.937413342     0.164347253  0.151800054  0.134017265

VASP's OUTCAR for SnI2 gas, relaxed in r2SCAN+D3(BJ)
  FREE ENERGIE OF THE ION-ELECTRON SYSTEM (eV)
  ---------------------------------------------------
  free  energy   TOTEN  =       -74.42553726 eV
  energy  without entropy=      -74.42553726  energy(sigma->0) =      -74.42553726
 Edisp (eV)   -0.03617
  in kB      -0.01028    -0.01275    -0.01559    -0.00094    -0.00066     0.00048
  external pressure =       -0.01 kB  Pullay stress =        0.00 kB
 VOLUME and BASIS-vectors are now :
 -----------------------------------------------------------------------------
  energy-cutoff  :      600.00
  volume of cell :     2516.21
      direct lattice vectors                 reciprocal lattice vectors
    12.942840000  0.000000000  0.000000000     0.077262795 -0.000000000 -0.000000000
     0.000000000 13.255650000 -0.000000000     0.000000000  0.075439530  0.000000000
     0.000000000 -0.000000000 14.666170000     0.000000000  0.000000000  0.068184127
  length of vectors
    12.942840000 13.255650000 14.666170000     0.077262795  0.075439530  0.068184127

VASP's OUTCAR for SnI2 gas, relaxed in r2SCAN+D4
  FREE ENERGIE OF THE ION-ELECTRON SYSTEM (eV)
  ---------------------------------------------------
  free  energy   TOTEN  =       -74.41842300 eV
  energy  without entropy=      -74.41842300  energy(sigma->0) =      -74.41842300
  Edisp (eV):   -0.02906
  in kB      -0.01004    -0.01262    -0.01573    -0.00096    -0.00063     0.00045
  external pressure =       -0.01 kB  Pullay stress =        0.00 kB
 VOLUME and BASIS-vectors are now :
 -----------------------------------------------------------------------------
  energy-cutoff  :      600.00
  volume of cell :     2516.21
      direct lattice vectors                 reciprocal lattice vectors
    12.942840000  0.000000000  0.000000000     0.077262795 -0.000000000 -0.000000000
     0.000000000 13.255650000 -0.000000000     0.000000000  0.075439530  0.000000000
     0.000000000 -0.000000000 14.666170000     0.000000000  0.000000000  0.068184127
  length of vectors
    12.942840000 13.255650000 14.666170000     0.077262795  0.075439530  0.068184127

VASP's OUTCAR for SnI2 gas, relaxed in r2SCAN+rVV10
  FREE ENERGIE OF THE ION-ELECTRON SYSTEM (eV)
  ---------------------------------------------------
  free  energy   TOTEN  =       -73.04453133 eV
  energy  without entropy=      -73.04453133  energy(sigma->0) =      -73.04453133
  in kB      -0.01005    -0.01355    -0.01169    -0.00179     0.00428    -0.00358
  external pressure =       -0.01 kB  Pullay stress =        0.00 kB
 VOLUME and BASIS-vectors are now :
 -----------------------------------------------------------------------------
  energy-cutoff  :      600.00
  volume of cell :     2516.21
      direct lattice vectors                 reciprocal lattice vectors
    12.942840000  0.000000000  0.000000000     0.077262795 -0.000000000 -0.000000000
     0.000000000 13.255650000 -0.000000000    -0.000000000  0.075439530  0.000000000
     0.000000000 -0.000000000 14.666170000    -0.000000000  0.000000000  0.068184127
  length of vectors
    12.942840000 13.255650000 14.666170000     0.077262795  0.075439530  0.068184127
